# Inelastic neutron scattering: K2Ca2Ge3F18, polymorph S49

The nominal charges in K2Ca2Ge3F18 are K +1, Ca +2, Ge +4 and F -1.

Inelastic neutron scattering of polymorph S49: peaks of a powder's coherent one-phonon spectrum at 20 K, from the learned potential's phonons, averaged over Q from 2 to 10 1/Å
A peak is a bin, 1.17 meV wide, that stands over three combined standard errors above the dip between it and any higher one. The search starts after the first bin that lies wholly above 0.1 THz, and at most the ten highest are listed.
| Energy (meV) | THz | S (fm² per meV and atom) | Standard error of S over ten batches of directions |
| --- | --- | --- | --- |
| 6.4 | 1.56 | 0.2363 | ±0.0027 |
| 28.7 | 6.94 | 0.0923 | ±0.0011 |
| 33.4 | 8.07 | 0.0245 | ±0.0004 |
| 40.4 | 9.77 | 0.0752 | ±0.0006 |
| 45.1 | 10.90 | 0.0390 | ±0.0004 |
| 47.4 | 11.47 | 0.0301 | ±0.0006 |
| 60.3 | 14.58 | 0.0321 | ±0.0005 |
| 65.0 | 15.71 | 0.0216 | ±0.0003 |
| 76.7 | 18.54 | 0.0241 | ±0.0003 |
| 80.2 | 19.39 | 0.0244 | ±0.0005 |

Limits and warnings
The bars cover the sampling alone. Incoherent scattering, absorption, scattering by several phonons and the modes' widths are left out, as is which Q and E an instrument can reach.
In S49 60% of the rms force at 600 K isn't harmonic, so its values at that temperature and above are rough.
For K in S49 56% of the rms force isn't harmonic at 300 K, so that element's motion is rough from there.
No separate long-range electric term is added to the phonons, so the splitting of longitudinal from transverse optical modes is missing at Γ and rough near it.

Wall time and hardware
The phonons, the pair distributions and the neutron spectra together, in the learned potential, for S49 (50 atoms in the cell): 110 s on one H100 and 20 CPU cores, both shared with up to five other calculations.


Relaxed in the learned potential, S49 has the same structure as S55, with no atom over 0.01 Å from its counterpart. So these
  values are that one structure's, and can't tell those polymorphs apart.